# Phonons of MnSnF6 in DFT: MnSnOF6

Calculated with VASP (r²SCAN+rVV10) and phonopy.

## The displacements

| Run | Atom | Displacement (Å) | Energy above the undisplaced cell (meV) | Restoring force over displacement (eV/Å²) | Electronic steps |
| --- | --- | --- | --- | --- | --- |
| 1 | F 1 | −0.0100 0.0173 0.0000 | 0.77 | 7.585 | 26 |
| 2 | F 1 | 0.0100 0.0173 0.0000 | 1.73 | 11.973 | 24 |
| 3 | F 1 | 0.0000 0.0104 −0.0171 | −0.12 | 2.486 | 25 |
| 4 | Mn 49 | 0.0000 0.0104 −0.0171 | 1.60 | 11.128 | 26 |
| 5 | Sn 57 | 0.0000 0.0104 −0.0171 | 6.40 | 35.362 | 40 |
| 6 | F 1 | 0.0100 −0.0173 0.0000 | 0.91 | 7.336 | 25 |
| 7 | F 1 | −0.0100 −0.0173 0.0000 | 1.89 | 12.671 | 26 |
| 8 | F 1 | 0.0000 −0.0104 0.0171 | −0.17 | 2.519 | 25 |
| 9 | Mn 49 | 0.0000 −0.0104 0.0171 | 1.60 | 11.132 | 26 |
| 10 | Sn 57 | 0.0000 −0.0104 0.0171 | 6.40 | 35.363 | 40 |

## The run that the report quotes

```
DAV:  34    -0.639443447055E+03   -0.49040E-07   -0.33922E-07  7480   0.693E-03    0.767E-04
DAV:  35    -0.639443446979E+03    0.75903E-07   -0.29560E-07  7448   0.688E-03    0.103E-03
DAV:  36    -0.639443446983E+03   -0.42055E-08   -0.26815E-07  7400   0.606E-03    0.127E-03
DAV:  37    -0.639443446969E+03    0.14508E-07   -0.24262E-07  7304   0.611E-03    0.133E-03
DAV:  38    -0.639443447025E+03   -0.55923E-07   -0.21467E-07  7296   0.555E-03    0.158E-03
DAV:  39    -0.639443447045E+03   -0.20373E-07   -0.19251E-07  7208   0.547E-03    0.178E-03
DAV:  40    -0.639443447009E+03    0.36642E-07   -0.16628E-07  7104   0.522E-03
   1 F= -.63944345E+03 E0= -.63944345E+03  d E =-.467187E-12  mag=    40.0000
```

```
  FREE ENERGIE OF THE ION-ELECTRON SYSTEM (eV)
  ---------------------------------------------------
  free  energy   TOTEN  =      -639.44344701 eV

  energy  without entropy=     -639.44344701  energy(sigma->0) =     -639.44344701
 POSITION                                       TOTAL-FORCE (eV/Angst)
 -----------------------------------------------------------------------------------
      3.28224      8.77234     -3.65260        -0.008216     -0.013033     -0.006143
      0.73649     13.18170     -3.65260        -0.002461      0.000254     -0.003240
      0.73649      4.36298     -3.65260        -0.015012     -0.010004     -0.039022
     -1.80925      8.77234     -3.65260         0.003094     -0.009967     -0.005675
      0.73649      7.30255     -8.46137        -0.001748     -0.002931      0.004086
     -1.80925     11.71191     -8.46137        -0.003925      0.003358      0.006388
      3.28224     11.71191     -8.46137         0.002880      0.007451      0.010583
      0.73649     16.12127     -8.46137        -0.001508     -0.000828      0.002042
      3.49053     11.68440     -3.65260         0.102899      0.009533     -0.091904
      0.94479     16.09376     -3.65260         0.003956     -0.006458     -0.002136
      0.94479      7.27504     -3.65260         0.001225     -0.002160     -0.003005
     -1.60096     11.68440     -3.65260         0.010999      0.004300     -0.008213
      0.94479     10.21462     -8.46137         0.002565      0.000456      0.002865
     -1.60096     14.62397     -8.46137        -0.000843     -0.003817      0.004662
      3.49053     14.62397     -8.46137        -0.000734     -0.007310      0.010438
      0.94479     19.03333     -8.46137        -0.001099      0.002728      0.006077
      4.22702     10.16824     -1.15617         0.000826     -0.009638      0.012756
      1.68128     14.57760     -1.15617        -0.000237     -0.001503      0.002751
      1.68128      5.75888     -1.15617         0.002167     -0.000818      0.003123
     -0.86447     10.16824     -1.15617         0.004010     -0.004451      0.005107
      1.68128      8.69846     -5.96494        -0.000930     -0.003566     -0.002435
     -0.86447     13.10781     -5.96494        -0.005266     -0.000781     -0.004618
      4.22702     13.10781     -5.96494        -0.087018      0.171166     -0.145554
      1.68128     17.51717     -5.96494         0.000564     -0.004484     -0.006081
     -0.94479      4.48324     -1.15617        -0.005067      0.004829      0.005738
     -3.49053      8.89260     -1.15617        -0.004735     -0.005003      0.010010
      1.60096      8.89260     -1.15617        -0.004899     -0.001618      0.004263
     -0.94479     13.30195     -1.15617        -0.001476      0.002734      0.002475
      1.60096     11.83217     -5.96494         0.007135      0.006576     -0.008426
     -0.94479     16.24153     -5.96494        -0.002755     -0.000050     -0.003082
     -0.94479      7.42281     -5.96494         0.000020     -0.004326     -0.002229
     -3.49053     11.83217     -5.96494         0.106393      0.010825     -0.095138
     -0.73649      7.39530     -1.15617         0.001780      0.001147      0.002500
     -3.28224     11.80466     -1.15617         0.006017      0.009199      0.010862
      1.80925     11.80466     -1.15617        -0.000569      0.005255      0.006784
     -0.73649     16.21402     -1.15617         0.001541     -0.001078      0.004500
      1.80925     14.74423     -5.96494         0.006249     -0.008144     -0.004937
     -0.73649     19.15359     -5.96494        -0.010911     -0.006919     -0.036515
     -0.73649     10.33487     -5.96494         0.000755      0.002040     -0.002572
     -3.28224     14.74423     -5.96494        -0.005233     -0.011398     -0.005472
     -1.68128      5.99940     -3.65260         0.000145     -0.000054     -0.006586
     -4.22702     10.40876     -3.65260        -0.074340      0.157701     -0.132406
      0.86447     10.40876     -3.65260        -0.005611      0.003446     -0.005014
     -1.68128     14.81811     -3.65260        -0.001360      0.000725     -0.002801
      0.86447     13.34833     -8.46137         0.003658     -0.000052      0.004932
     -1.68128     17.75769     -8.46137         0.001721      0.003539      0.003085
     -1.68128      8.93897     -8.46137        -0.000598      0.002933      0.002588
     -4.22702     13.34833     -8.46137         0.000405     -0.005412      0.012899
      0.00000      5.87914     -2.40438         0.001435     -0.011282      0.000189
     -2.54574     10.28850     -2.40438        -0.042290      0.007875     -0.029045
      2.54574     10.28850     -2.40438         0.027765      0.017453     -0.022499
      0.00000     14.69786     -2.40438         0.000774      0.001839     -0.002505
      2.54574     13.22807     -7.21316        -0.042569      0.007905     -0.028681
      0.00000     17.63743     -7.21316         0.001266     -0.011075      0.000907
      0.00000      8.81871     -7.21316         0.000781      0.001911     -0.002124
     -2.54574     13.22807     -7.21316         0.028071      0.017288     -0.022074
      0.00000      2.95000     -4.82583         0.000306     -0.353555      0.612779
     -2.54574      7.34893     -4.80877        -0.010710      0.024420      0.019610
      2.54574      7.34893     -4.80877         0.010711      0.019734      0.021073
      0.00000     11.75829     -4.80877         0.000015     -0.007908      0.023825
      2.54574      4.40936      0.00000        -0.009763     -0.015303     -0.019797
      0.00000      8.81871      0.00000         0.000019      0.005688     -0.013985
      0.00000      0.00000      0.00000         0.001234      0.020465     -0.035185
     -2.54574      4.40936      0.00000         0.008505     -0.009847     -0.020798
 -----------------------------------------------------------------------------------
    total drift:                               -0.000073      0.000122     -0.000071
```

## Frequencies at the wave vectors that the supercell holds, in THz

(0.000, 0.500, 0.000): 1.46 1.54 1.98 3.55 3.81 3.92 4.41 4.74 5.03 5.24 6.23 6.71 6.91 7.83 8.46 9.24 9.73 10.69 13.83 16.28 16.42 16.47 16.65 17.26

(0.500, 0.000, 0.000): 2.54 2.60 2.80 2.98 3.13 3.35 4.68 4.97 5.66 5.90 6.72 6.88 6.98 8.15 8.43 8.90 9.01 9.68 14.33 14.44 16.08 16.14 17.60 18.24

(0.000, 0.000, 0.500): 2.56 2.56 2.81 2.81 3.49 3.75 5.05 5.05 5.34 5.34 6.60 7.18 7.81 7.81 8.34 8.76 8.76 9.62 14.35 14.35 16.04 16.04 17.67 18.73

Further known sources of error: the phonons' missing dipole–dipole term.
